# Ordering by a cluster expansion and Monte Carlo: Mn3VSb3O13

DFT here is VASP in r²SCAN+rVV10.

## The cells

The lattice of Mn3VSb3O13 (F3), in its primitive cell (Å, degrees and fractional coordinates), with the shared sites' fillings V 0.143, Mn 0.429, Sb 0.429
P1; a 4.950, b 5.201, c 9.525, α 78.8, β 77.9, γ 85.2
O 0.623 0.214 0.009
V/Mn/Sb 0.786 0.867 0.022
V/Mn/Sb 0.007 0.045 0.474
V/Mn/Sb 0.467 0.510 0.548
V/Mn/Sb 0.411 0.941 0.737
V/Mn/Sb 0.108 0.611 0.261
V/Mn/Sb 0.652 0.311 0.194
V/Mn/Sb 0.884 0.405 0.815
O 0.471 0.678 0.146
O 0.663 0.757 0.858
O 0.660 0.266 0.688
O 0.288 0.245 0.296
O 0.762 0.403 0.377
O 0.232 0.191 0.596
O 0.216 0.638 0.720
O 0.877 0.955 0.217
O 0.113 0.041 0.888
O 0.974 0.528 0.083
O 0.665 0.812 0.567
O 0.216 0.704 0.429

The last line of VASP's OSZICAR on the fine mesh, in eV for the primitive cell
F3-1, 20 atoms: 1 F= -.25280740E+03 E0= -.25280740E+03  d E =-.749707E-11  mag=    12.9999
O2, 20 atoms: 1 F= -.25257961E+03 E0= -.25257961E+03  d E =-.222083E-20  mag=    13.0000
O3, 20 atoms: 1 F= -.25245802E+03 E0= -.25245802E+03  d E =-.198804E-09  mag=    15.0005
O4, 20 atoms: 1 F= -.25241742E+03 E0= -.25241742E+03  d E =-.163614E-21  mag=    15.0000
O5, 20 atoms: 1 F= -.25237004E+03 E0= -.25237004E+03  d E =-.218145E-30  mag=    15.0002
O6, 20 atoms: 1 F= -.25236648E+03 E0= -.25236648E+03  d E =-.855063E-18  mag=    15.0002
O7, 20 atoms: 1 F= -.25228219E+03 E0= -.25228219E+03  d E =-.501014E-10  mag=    15.0004
O8, 20 atoms: 1 F= -.25221948E+03 E0= -.25221948E+03  d E =-.670269E-88  mag=    12.9997
O9, 20 atoms: 1 F= -.25218090E+03 E0= -.25218090E+03  d E =-.127057E-12  mag=    15.0002
O10, 20 atoms: 1 F= -.25217886E+03 E0= -.25217886E+03  d E =-.105860E-16  mag=    14.9999
O11, 20 atoms: 1 F= -.25217418E+03 E0= -.25217418E+03  d E =-.155304E-12  mag=    14.9998
O12, 20 atoms: 1 F= -.25216563E+03 E0= -.25216558E+03  d E =-.884551E-04  mag=    12.9981
O13, 20 atoms: 1 F= -.25215709E+03 E0= -.25215709E+03  d E =-.103406E-06  mag=    10.9996
O14, 20 atoms: 1 F= -.25212179E+03 E0= -.25212179E+03  d E =-.107801E-14  mag=    15.0001
O15, 20 atoms: 1 F= -.25207406E+03 E0= -.25207406E+03  d E =-.741403E-17  mag=    14.9998
O16, 20 atoms: 1 F= -.25203770E+03 E0= -.25203751E+03  d E =-.373024E-03  mag=    12.9983
O17, 20 atoms: 1 F= -.25201025E+03 E0= -.25201025E+03  d E =-.589221E-40  mag=    15.0000
O18, 20 atoms: 1 F= -.25199948E+03 E0= -.25199627E+03  d E =-.643321E-02  mag=    10.9998
O19, 20 atoms: 1 F= -.25194599E+03 E0= -.25194597E+03  d E =-.437192E-04  mag=    15.0000
O20, 20 atoms: 1 F= -.25192697E+03 E0= -.25192445E+03  d E =-.503655E-02  mag=    12.9999
O21, 20 atoms: 1 F= -.25190441E+03 E0= -.25190441E+03  d E =-.696251E-24  mag=    15.0001
O22, 20 atoms: 1 F= -.25187528E+03 E0= -.25187528E+03  d E =-.789421E-21  mag=    11.0002
O23, 20 atoms: 1 F= -.25186869E+03 E0= -.25186869E+03  d E =-.548942E-15  mag=    10.9984
O24, 20 atoms: 1 F= -.25183773E+03 E0= -.25183697E+03  d E =-.152002E-02  mag=    14.9986
O25, 20 atoms: 1 F= -.25182816E+03 E0= -.25182816E+03  d E =-.312405E-17  mag=    15.0000
O26, 20 atoms: 1 F= -.25181648E+03 E0= -.25181648E+03  d E =-.158265E-18  mag=    13.0000
O27, 20 atoms: 1 F= -.25180778E+03 E0= -.25180778E+03  d E =-.303514E-19  mag=    12.9999
O28, 20 atoms: 1 F= -.25177797E+03 E0= -.25177797E+03  d E =-.353447E-15  mag=    11.0002
O29, 20 atoms: 1 F= -.25177245E+03 E0= -.25176785E+03  d E =-.920435E-02  mag=    14.8910
O30, 20 atoms: 1 F= -.25166518E+03 E0= -.25166518E+03  d E =-.806944E-14  mag=    10.9999
O31, 20 atoms: 1 F= -.25158407E+03 E0= -.25158367E+03  d E =-.806325E-03  mag=    14.9942
O32, 20 atoms: 1 F= -.25153026E+03 E0= -.25152494E+03  d E =-.106433E-01  mag=    14.8826
O33, 20 atoms: 1 F= -.25151551E+03 E0= -.25151551E+03  d E =-.103896E-08  mag=    10.9998
O34, 20 atoms: 1 F= -.25146032E+03 E0= -.25145110E+03  d E =-.184355E-01  mag=    15.0003
O35, 20 atoms: 1 F= -.25144054E+03 E0= -.25144054E+03  d E =-.336420E-12  mag=    11.0004
O36, 20 atoms: 1 F= -.25143018E+03 E0= -.25142289E+03  d E =-.145882E-01  mag=    12.8220
O37, 20 atoms: 1 F= -.25141469E+03 E0= -.25141469E+03  d E =-.672203E-11  mag=    14.9996
O38, 20 atoms: 1 F= -.25135458E+03 E0= -.25135116E+03  d E =-.684866E-02  mag=    12.9235
O39, 20 atoms: 1 F= -.25134323E+03 E0= -.25134317E+03  d E =-.139781E-03  mag=    12.9998
O40, 20 atoms: 1 F= -.25117888E+03 E0= -.25117439E+03  d E =-.897429E-02  mag=    15.0008
O41, 20 atoms: 1 F= -.25110505E+03 E0= -.25110505E+03  d E =-.836462E-10  mag=    13.0000

Orderings in DFT, in meV per atom from the lowest. Those without an earlier name are named O with their rank
| Ordering | Atoms | Space group | Volume (Å³/atom) | Gap in r²SCAN+rVV10 (eV) | DFT | Predicted with it left out |
| --- | --- | --- | --- | --- | --- | --- |
| F3-1 | 20 | P1 | 11.69 | 0.829 | 0.00 | 14.90 |
| O2 | 20 | P1 | 11.70 | 0.660 | 11.39 | 8.15 |
| O3 | 20 | P1 | 11.90 | 0.199 | 17.47 | 27.31 |
| O4 | 20 | P1 | 11.69 | 0.434 | 19.50 | 15.80 |
| O5 | 20 | P1 | 11.65 | 0.457 | 21.87 | 16.28 |
| O6 | 20 | P1 | 11.69 | 0.764 | 22.05 | 37.77 |
| O7 | 20 | P1 | 11.62 | 0.177 | 26.26 | 29.89 |
| O8 | 20 | P1 | 11.66 | 0.835 | 29.40 | 37.49 |
| O9 | 20 | P1 | 11.65 | 0.384 | 31.32 | 27.85 |
| O10 | 20 | P1 | 11.66 | 0.510 | 31.43 | 36.48 |
| O11 | 20 | P1 | 12.07 | 0.304 | 31.66 | 47.56 |
| O12 | 20 | P1 | 11.67 | 0.055 | 32.09 | 15.16 |
| O13 | 20 | P1 | 11.71 | 0.152 | 32.52 | 44.50 |
| O14 | 20 | P1 | 11.85 | 0.421 | 34.28 | 42.77 |
| O15 | 20 | P1 | 11.78 | 0.305 | 36.67 | 36.58 |
| O16 | 20 | P1 | 11.88 | 0.316 | 38.49 | 34.80 |
| O17 | 20 | P1 | 11.85 | 0.616 | 39.86 | 37.03 |
| O18 | 20 | P1 | 11.71 | 0.081 | 40.56 | 44.81 |
| O19 | 20 | P1 | 11.85 | 0.338 | 43.07 | 54.58 |
| O20 | 20 | P1 | 11.96 | 0.000 | 44.15 | 66.11 |
| O21 | 20 | P1 | 11.66 | 0.437 | 45.15 | 49.16 |
| O22 | 20 | P1 | 11.53 | 0.486 | 46.61 | 46.83 |
| O23 | 20 | P1 | 11.56 | 0.337 | 46.94 | 49.08 |
| O24 | 20 | P1 | 11.73 | 0.000 | 48.52 | 47.95 |
| O25 | 20 | P1 | 11.56 | 0.406 | 48.96 | 51.94 |
| O26 | 20 | P1 | 11.82 | 0.512 | 49.55 | 41.50 |
| O27 | 20 | P1 | 11.78 | 0.338 | 49.98 | 40.57 |
| O28 | 20 | P1 | 11.61 | 0.520 | 51.47 | 73.65 |
| O29 | 20 | P1 | 11.73 | 0.000 | 51.98 | 68.24 |
| O30 | 20 | P1 | 11.50 | 0.645 | 57.11 | 55.11 |
| O31 | 20 | P1 | 11.64 | 0.000 | 61.19 | 64.28 |
| O32 | 20 | P1 | 11.72 | 0.000 | 64.12 | 64.40 |
| O33 | 20 | P1 | 11.67 | 0.211 | 64.59 | 66.84 |
| O34 | 20 | P1 | 11.66 | 0.000 | 67.81 | 56.87 |
| O35 | 20 | P1 | 11.52 | 0.385 | 68.34 | 63.54 |
| O36 | 20 | P1 | 11.61 | 0.000 | 69.23 | 65.59 |
| O37 | 20 | P1 | 11.66 | 0.266 | 69.64 | 50.07 |
| O38 | 20 | P1 | 11.51 | 0.000 | 72.81 | 61.89 |
| O39 | 20 | P1 | 11.56 | 0.063 | 73.21 | 52.56 |
| O40 | 20 | P1 | 11.53 | 0.000 | 81.65 | 59.36 |
| O41 | 20 | P1 | 11.64 | 0.227 | 85.12 | 56.97 |


O11's last point has a force of 0.32 eV/Å left, against 0.02 at the end of its relaxation, and lies 2.1 meV per atom below its
  last steps. So it probably changed its electronic solution there, and would fall further if relaxed again.

## The lowest new orderings as DFT relaxed them

O2: a 4.909, b 5.266, c 9.371, α 80.1, β 78.8, γ 87.3
O 0.622 0.211 0.015
Sb 0.797 0.874 0.031
Mn 0.006 0.043 0.445
Sb 0.466 0.500 0.545
Sb 0.420 0.944 0.736
V 0.129 0.611 0.252
Mn 0.641 0.312 0.201
Mn 0.887 0.406 0.828
O 0.435 0.712 0.143
O 0.672 0.764 0.861
O 0.655 0.263 0.693
O 0.275 0.264 0.291
O 0.752 0.399 0.380
O 0.230 0.180 0.592
O 0.225 0.627 0.724
O 0.889 0.918 0.224
O 0.129 0.043 0.895
O 0.960 0.528 0.086
O 0.670 0.812 0.564
O 0.213 0.691 0.428
Energy 11.39 meV per atom.

O3: a 4.859, b 5.161, c 10.025, α 77.1, β 76.6, γ 84.1
O 0.645 0.213 0.029
Mn 0.774 0.855 0.005
Mn 0.010 0.054 0.461
Sb 0.469 0.508 0.547
Sb 0.402 0.933 0.734
Sb 0.108 0.630 0.259
V 0.670 0.289 0.187
Mn 0.861 0.396 0.821
O 0.482 0.682 0.146
O 0.628 0.728 0.857
O 0.647 0.251 0.690
O 0.314 0.263 0.297
O 0.775 0.417 0.388
O 0.237 0.193 0.584
O 0.195 0.637 0.707
O 0.886 0.973 0.253
O 0.092 0.043 0.874
O 0.975 0.521 0.108
O 0.670 0.809 0.566
O 0.233 0.709 0.421
Energy 17.47 meV per atom.

O4: a 4.976, b 5.204, c 9.405, α 79.0, β 78.0, γ 86.6
O 0.639 0.200 0.010
V 0.769 0.867 0.028
Mn 0.002 0.050 0.468
Sb 0.466 0.507 0.549
Sb 0.413 0.943 0.747
Sb 0.108 0.608 0.249
Mn 0.655 0.285 0.195
Mn 0.892 0.400 0.834
O 0.469 0.711 0.138
O 0.676 0.760 0.859
O 0.658 0.264 0.692
O 0.270 0.259 0.293
O 0.752 0.406 0.380
O 0.236 0.189 0.595
O 0.218 0.631 0.722
O 0.891 0.930 0.213
O 0.113 0.039 0.896
O 0.974 0.532 0.077
O 0.660 0.821 0.563
O 0.213 0.701 0.426
Energy 19.50 meV per atom.

O5: a 4.990, b 5.149, c 9.458, α 78.6, β 78.0, γ 85.5
O 0.619 0.209 0.007
V 0.790 0.872 0.025
Mn 0.004 0.048 0.469
Sb 0.456 0.508 0.545
Sb 0.417 0.936 0.745
Mn 0.114 0.625 0.252
Sb 0.655 0.309 0.194
Mn 0.886 0.399 0.817
O 0.499 0.681 0.137
O 0.684 0.761 0.858
O 0.651 0.260 0.688
O 0.277 0.263 0.297
O 0.742 0.388 0.384
O 0.219 0.190 0.604
O 0.218 0.631 0.722
O 0.866 0.960 0.213
O 0.116 0.018 0.902
O 0.986 0.524 0.094
O 0.659 0.815 0.562
O 0.216 0.708 0.421
Energy 21.87 meV per atom.

O6: a 4.970, b 5.165, c 9.530, α 79.6, β 76.7, γ 85.1
O 0.611 0.213 0.011
Sb 0.792 0.861 0.019
Mn 0.989 0.059 0.491
Mn 0.468 0.512 0.551
Sb 0.425 0.945 0.730
V 0.108 0.611 0.281
Sb 0.650 0.306 0.201
Mn 0.903 0.399 0.795
O 0.464 0.669 0.147
O 0.672 0.747 0.858
O 0.680 0.234 0.684
O 0.268 0.257 0.304
O 0.756 0.403 0.375
O 0.236 0.208 0.600
O 0.229 0.637 0.719
O 0.862 0.956 0.208
O 0.124 0.037 0.895
O 0.978 0.524 0.089
O 0.668 0.808 0.557
O 0.191 0.720 0.421
Energy 22.05 meV per atom.

O7: a 4.960, b 5.165, c 9.486, α 79.1, β 77.0, γ 86.2
O 0.617 0.221 0.005
Sb 0.791 0.869 0.021
Mn 0.012 0.034 0.478
V 0.462 0.524 0.544
Sb 0.421 0.952 0.732
Mn 0.098 0.603 0.273
Sb 0.642 0.305 0.201
Mn 0.897 0.404 0.794
O 0.466 0.668 0.149
O 0.680 0.765 0.854
O 0.650 0.269 0.681
O 0.274 0.218 0.300
O 0.750 0.401 0.381
O 0.220 0.199 0.602
O 0.233 0.636 0.722
O 0.856 0.967 0.210
O 0.129 0.043 0.898
O 0.976 0.529 0.091
O 0.672 0.813 0.559
O 0.227 0.684 0.439
Energy 26.26 meV per atom.

O8: a 4.933, b 5.246, c 9.414, α 78.4, β 77.9, γ 85.8
O 0.627 0.219 0.010
Sb 0.787 0.871 0.024
Mn 0.000 0.047 0.473
V 0.460 0.521 0.556
Sb 0.413 0.950 0.732
Sb 0.102 0.594 0.267
Mn 0.649 0.306 0.198
Mn 0.891 0.403 0.808
O 0.459 0.691 0.144
O 0.681 0.769 0.853
O 0.643 0.272 0.682
O 0.281 0.243 0.296
O 0.755 0.402 0.378
O 0.216 0.197 0.599
O 0.228 0.633 0.722
O 0.896 0.926 0.214
O 0.128 0.039 0.897
O 0.974 0.523 0.084
O 0.664 0.811 0.561
O 0.219 0.686 0.436
Energy 29.40 meV per atom.

O9: a 5.012, b 5.128, c 9.494, α 78.5, β 77.7, γ 83.4
O 0.618 0.226 0.006
Sb 0.802 0.866 0.013
Mn 0.993 0.050 0.494
Sb 0.460 0.504 0.552
V 0.423 0.923 0.738
Mn 0.103 0.619 0.268
Sb 0.646 0.310 0.198
Mn 0.907 0.396 0.794
O 0.484 0.682 0.138
O 0.674 0.763 0.849
O 0.668 0.249 0.682
O 0.274 0.259 0.304
O 0.739 0.384 0.383
O 0.229 0.196 0.609
O 0.219 0.647 0.723
O 0.868 0.957 0.209
O 0.122 0.031 0.890
O 0.986 0.516 0.097
O 0.652 0.814 0.560
O 0.207 0.709 0.428
Energy 31.32 meV per atom.

O10: a 4.954, b 5.217, c 9.440, α 78.4, β 77.4, γ 85.7
O 0.622 0.222 0.011
Sb 0.791 0.873 0.016
Mn 0.996 0.052 0.491
Sb 0.468 0.504 0.556
V 0.418 0.927 0.738
Sb 0.105 0.605 0.260
Mn 0.645 0.301 0.198
Mn 0.890 0.402 0.815
O 0.465 0.694 0.142
O 0.664 0.769 0.851
O 0.676 0.259 0.685
O 0.272 0.250 0.300
O 0.749 0.407 0.377
O 0.247 0.188 0.601
O 0.217 0.640 0.725
O 0.896 0.932 0.207
O 0.120 0.037 0.885
O 0.973 0.521 0.084
O 0.655 0.822 0.559
O 0.204 0.698 0.434
Energy 31.43 meV per atom.

O11: a 4.867, b 5.197, c 10.038, α 76.2, β 78.4, γ 86.1
O 0.671 0.183 0.005
V 0.750 0.859 0.995
Sb 0.005 0.049 0.452
Mn 0.472 0.501 0.552
Sb 0.400 0.927 0.730
Sb 0.107 0.637 0.262
Mn 0.666 0.293 0.183
Mn 0.879 0.387 0.803
O 0.472 0.721 0.151
O 0.638 0.726 0.863
O 0.624 0.252 0.691
O 0.277 0.274 0.302
O 0.783 0.398 0.405
O 0.207 0.156 0.580
O 0.224 0.615 0.705
O 0.878 0.958 0.287
O 0.102 0.024 0.867
O 0.971 0.590 0.099
O 0.703 0.828 0.576
O 0.244 0.724 0.426
Energy 31.66 meV per atom.

O12: a 4.955, b 5.159, c 9.479, α 79.5, β 79.0, γ 84.4
O 0.619 0.206 0.004
Mn 0.801 0.868 0.022
Mn 0.003 0.051 0.476
Sb 0.466 0.510 0.548
Sb 0.428 0.945 0.745
V 0.111 0.627 0.253
Sb 0.640 0.297 0.193
Mn 0.905 0.398 0.823
O 0.425 0.673 0.147
O 0.687 0.752 0.863
O 0.678 0.257 0.682
O 0.268 0.250 0.297
O 0.751 0.402 0.376
O 0.242 0.195 0.595
O 0.230 0.639 0.721
O 0.854 0.944 0.216
O 0.139 0.055 0.892
O 0.948 0.519 0.096
O 0.668 0.813 0.563
O 0.209 0.702 0.425
Energy 32.09 meV per atom.

O13: a 4.859, b 5.129, c 9.797, α 78.2, β 78.5, γ 87.4
O 0.643 0.200 0.024
Mn 0.797 0.851 0.010
V 0.003 0.046 0.440
Sb 0.459 0.502 0.543
Sb 0.401 0.929 0.735
Mn 0.124 0.648 0.256
Sb 0.664 0.308 0.199
Mn 0.860 0.394 0.823
O 0.506 0.679 0.148
O 0.638 0.736 0.856
O 0.636 0.260 0.689
O 0.280 0.264 0.303
O 0.756 0.397 0.390
O 0.219 0.170 0.580
O 0.200 0.622 0.706
O 0.868 0.979 0.273
O 0.104 0.037 0.878
O 0.001 0.545 0.103
O 0.676 0.815 0.563
O 0.235 0.719 0.418
Energy 32.52 meV per atom.

O14: a 4.888, b 5.214, c 9.750, α 76.8, β 78.6, γ 86.3
O 0.660 0.181 0.025
V 0.780 0.839 0.996
Sb 0.006 0.045 0.449
Mn 0.456 0.512 0.550
Sb 0.396 0.941 0.730
Mn 0.119 0.655 0.249
Sb 0.671 0.309 0.198
Mn 0.877 0.389 0.810
O 0.513 0.680 0.150
O 0.649 0.740 0.861
O 0.615 0.260 0.696
O 0.285 0.253 0.294
O 0.764 0.380 0.392
O 0.187 0.168 0.585
O 0.214 0.629 0.715
O 0.860 0.978 0.276
O 0.106 0.034 0.881
O 0.991 0.550 0.080
O 0.691 0.835 0.573
O 0.232 0.725 0.426
Energy 34.28 meV per atom.

O15: a 4.837, b 5.209, c 9.820, α 76.9, β 78.1, γ 85.9
O 0.639 0.203 0.024
Mn 0.786 0.858 0.004
Sb 0.005 0.043 0.451
Mn 0.452 0.502 0.551
Sb 0.395 0.928 0.735
V 0.137 0.632 0.257
Sb 0.686 0.308 0.193
Mn 0.859 0.399 0.811
O 0.496 0.678 0.150
O 0.635 0.730 0.858
O 0.613 0.259 0.691
O 0.300 0.262 0.302
O 0.782 0.391 0.386
O 0.189 0.162 0.584
O 0.204 0.626 0.707
O 0.886 0.977 0.270
O 0.093 0.041 0.876
O 0.001 0.547 0.098
O 0.683 0.838 0.564
O 0.231 0.720 0.423
Energy 36.67 meV per atom.

O16: a 4.939, b 5.171, c 9.710, α 77.6, β 79.4, γ 84.9
O 0.632 0.228 0.014
Sb 0.792 0.873 0.015
Mn 0.969 0.034 0.496
Mn 0.439 0.505 0.560
Sb 0.397 0.944 0.732
Sb 0.120 0.607 0.266
V 0.671 0.290 0.197
Mn 0.868 0.416 0.799
O 0.488 0.673 0.151
O 0.646 0.757 0.866
O 0.639 0.250 0.688
O 0.342 0.246 0.290
O 0.813 0.377 0.362
O 0.214 0.208 0.591
O 0.184 0.653 0.728
O 0.902 0.950 0.201
O 0.114 0.051 0.889
O 0.986 0.529 0.090
O 0.647 0.795 0.575
O 0.209 0.717 0.427
Energy 38.49 meV per atom.

O17: a 4.972, b 5.231, c 9.597, α 79.5, β 75.0, γ 88.6
O 0.605 0.204 0.011
Sb 0.788 0.865 0.022
V 0.066 0.004 0.478
Mn 0.473 0.512 0.549
Sb 0.433 0.950 0.734
Mn 0.077 0.626 0.275
Sb 0.637 0.306 0.201
Mn 0.884 0.412 0.807
O 0.464 0.650 0.147
O 0.677 0.770 0.853
O 0.647 0.279 0.687
O 0.243 0.215 0.307
O 0.721 0.399 0.376
O 0.216 0.150 0.598
O 0.244 0.632 0.723
O 0.841 0.971 0.208
O 0.127 0.051 0.892
O 0.972 0.534 0.077
O 0.719 0.856 0.555
O 0.238 0.716 0.438
Energy 39.86 meV per atom.

## Every temperature

Canonical Monte Carlo (mchammer), cooling 16 boxes of 6×6×6 cells with 1512 shared sites, for about 74 kept sweeps at each temperature. Energies are from the lowest ordering in DFT, and ± is the standard error over the boxes. Vibrations are left out. The random limit has 73.36 meV per atom (over refits, its height above the lowest ordering's fitted energy varies by ± 7.78), and an entropy of 0.3515 k per atom, from which the rest is integrated. Its error grows on cooling, and can take it below zero
| T (K) | Energy (meV/atom) | Heat capacity (k per shared site) | Entropy (k/atom) | Free energy (meV/atom) |
| --- | --- | --- | --- | --- |
| 40000 | 72.46 ± 0.05 | 0.001 ± 0.000 | 0.3514 | −1138.63 |
| 16000 | 69.15 ± 0.05 | 0.011 ± 0.001 | 0.3497 | −412.97 |
| 9000 | 64.39 ± 0.06 | 0.037 ± 0.002 | 0.3449 | −203.09 |
| 6000 | 57.86 ± 0.08 | 0.103 ± 0.005 | 0.3344 | −115.02 |
| 4000 | 46.96 ± 0.07 | 0.270 ± 0.015 | 0.3080 | −59.21 |
| 3078 | 38.15 ± 0.05 | 0.350 ± 0.011 | 0.2786 | −35.75 |
| 3000 | 37.18 ± 0.03 | 0.336 ± 0.011 | 0.2749 | −33.89 |
| 2841 | 35.48 ± 0.06 | 0.375 ± 0.011 | 0.2682 | −30.17 |
| 2723 | 34.07 ± 0.04 | 0.379 ± 0.011 | 0.2623 | −27.47 |
| 2604 | 32.67 ± 0.04 | 0.389 ± 0.009 | 0.2562 | −24.81 |
| 2486 | 31.26 ± 0.04 | 0.396 ± 0.009 | 0.2497 | −22.24 |
| 2400 | 30.18 ± 0.04 | 0.399 ± 0.010 | 0.2446 | −20.41 |
| 2249 | 28.35 ± 0.04 | 0.415 ± 0.012 | 0.2355 | −17.28 |
| 2131 | 26.95 ± 0.04 | 0.402 ± 0.014 | 0.2280 | −14.92 |
| 2000 | 25.29 ± 0.03 | 0.404 ± 0.016 | 0.2187 | −12.40 |
| 1894 | 24.02 ± 0.03 | 0.371 ± 0.014 | 0.2111 | −10.44 |
| 1700 | 21.80 ± 0.03 | 0.338 ± 0.018 | 0.1967 | −7.02 |
| 1450 | 19.11 ± 0.04 | 0.383 ± 0.034 | 0.1768 | −2.98 |
| 1200 | 16.65 ± 0.03 | 0.300 ± 0.021 | 0.1550 | 0.62 |
| 1050 | 15.22 ± 0.05 | 0.305 ± 0.026 | 0.1402 | 2.53 |
| 900 | 13.79 ± 0.03 | 0.271 ± 0.017 | 0.1231 | 4.24 |
| 780 | 12.76 ± 0.03 | 0.271 ± 0.037 | 0.1088 | 5.45 |
| 680 | 11.93 ± 0.04 | 0.199 ± 0.023 | 0.0955 | 6.33 |
| 600 | 11.27 ± 0.04 | 0.203 ± 0.034 | 0.0836 | 6.95 |
| 520 | 10.70 ± 0.03 | 0.148 ± 0.016 | 0.0717 | 7.49 |
| 450 | 10.16 ± 0.03 | 0.090 ± 0.014 | 0.0587 | 7.88 |
| 390 | 9.82 ± 0.02 | 0.073 ± 0.011 | 0.0493 | 8.16 |
| 340 | 9.56 ± 0.03 | 0.046 ± 0.007 | 0.0410 | 8.36 |
| 300 | 9.38 ± 0.02 | 0.045 ± 0.005 | 0.0344 | 8.49 |
| 260 | 9.29 ± 0.02 | 0.041 ± 0.014 | 0.0305 | 8.60 |
| 225 | 9.20 ± 0.02 | 0.017 ± 0.004 | 0.0262 | 8.69 |
| 195 | 9.13 ± 0.02 | 0.025 ± 0.007 | 0.0224 | 8.75 |
| 170 | 9.06 ± 0.02 | 0.015 ± 0.005 | 0.0177 | 8.80 |
| 145 | 9.02 ± 0.02 | 0.010 ± 0.003 | 0.0151 | 8.83 |
| 125 | 8.98 ± 0.01 | 0.005 ± 0.001 | 0.0120 | 8.86 |
| 105 | 8.95 ± 0.01 | 0.014 ± 0.007 | 0.0088 | 8.87 |
| 90 | 8.93 ± 0.01 | 0.007 ± 0.002 | 0.0058 | 8.88 |
| 75 | 8.89 ± 0.02 | 0.039 ± 0.013 | 0.0005 | 8.89 |
| 62 | 8.86 ± 0.01 | 0.023 ± 0.007 | −0.0043 | 8.89 |
| 50 | 8.84 ± 0.01 | 0.031 ± 0.009 | −0.0081 | 8.88 |
| 40 | 8.82 ± 0.01 | 0.082 ± 0.045 | −0.0137 | 8.87 |

Order of V/Mn/Sb in those boxes. α is the Warren–Cowley parameter of a shell, with its number of neighbours: negative where unlike neighbours are commoner than by chance. The strongest wave's share of the occupations' variance, and the correlation beyond a quarter of the box along each axis (a root mean square), are near 0 without long-range order. Both leave out the order that comes from each element's preference for kinds of site, which the next table has, so they are also 0 in a crystal that is fully ordered in that way
| T (K) | α at 3.46 Å (9.43) | α at 4.15 Å (0.571) | α at 4.58 Å (0.286) | α at 4.96 Å (4.29) | α at 5.20 Å (2.29) | Strongest wave | Far along a | Far along b | Far along c |
| --- | --- | --- | --- | --- | --- | --- | --- | --- | --- |
| 40000 | −0.007 | −0.003 | 0.003 | −0.003 | −0.002 | 0.018 | 0.02 | 0.02 | 0.02 |
| 16000 | −0.019 | 0.006 | −0.002 | 0.001 | 0.004 | 0.018 | 0.02 | 0.02 | 0.02 |
| 9000 | −0.030 | 0.013 | −0.012 | 0.008 | 0.016 | 0.017 | 0.02 | 0.02 | 0.02 |
| 6000 | −0.054 | 0.039 | −0.034 | 0.024 | 0.050 | 0.017 | 0.02 | 0.02 | 0.02 |
| 4000 | −0.093 | 0.117 | −0.054 | 0.064 | 0.127 | 0.015 | 0.02 | 0.02 | 0.02 |
| 3078 | −0.127 | 0.196 | −0.066 | 0.103 | 0.206 | 0.014 | 0.02 | 0.02 | 0.02 |
| 3000 | −0.131 | 0.208 | −0.069 | 0.108 | 0.216 | 0.014 | 0.02 | 0.02 | 0.02 |
| 2841 | −0.137 | 0.229 | −0.074 | 0.115 | 0.232 | 0.014 | 0.02 | 0.02 | 0.02 |
| 2723 | −0.143 | 0.243 | −0.073 | 0.121 | 0.247 | 0.013 | 0.02 | 0.02 | 0.02 |
| 2604 | −0.149 | 0.261 | −0.075 | 0.128 | 0.262 | 0.013 | 0.02 | 0.02 | 0.02 |
| 2486 | −0.155 | 0.279 | −0.082 | 0.135 | 0.277 | 0.013 | 0.02 | 0.02 | 0.02 |
| 2400 | −0.160 | 0.292 | −0.084 | 0.141 | 0.290 | 0.013 | 0.02 | 0.02 | 0.02 |
| 2249 | −0.167 | 0.319 | −0.087 | 0.149 | 0.310 | 0.012 | 0.02 | 0.02 | 0.02 |
| 2131 | −0.173 | 0.335 | −0.088 | 0.157 | 0.327 | 0.012 | 0.02 | 0.02 | 0.02 |
| 2000 | −0.180 | 0.361 | −0.087 | 0.165 | 0.346 | 0.012 | 0.02 | 0.02 | 0.02 |
| 1894 | −0.185 | 0.379 | −0.083 | 0.171 | 0.362 | 0.011 | 0.01 | 0.01 | 0.01 |
| 1700 | −0.195 | 0.409 | −0.081 | 0.182 | 0.392 | 0.011 | 0.01 | 0.01 | 0.02 |
| 1450 | −0.204 | 0.445 | −0.075 | 0.197 | 0.426 | 0.011 | 0.01 | 0.01 | 0.01 |
| 1200 | −0.213 | 0.477 | −0.043 | 0.209 | 0.461 | 0.010 | 0.01 | 0.01 | 0.01 |
| 1050 | −0.217 | 0.493 | −0.031 | 0.220 | 0.481 | 0.010 | 0.01 | 0.01 | 0.01 |
| 900 | −0.223 | 0.515 | 0.006 | 0.231 | 0.505 | 0.010 | 0.01 | 0.01 | 0.01 |
| 780 | −0.227 | 0.528 | 0.036 | 0.241 | 0.522 | 0.010 | 0.01 | 0.01 | 0.01 |
| 680 | −0.231 | 0.538 | 0.056 | 0.252 | 0.540 | 0.011 | 0.02 | 0.01 | 0.01 |
| 600 | −0.235 | 0.549 | 0.081 | 0.262 | 0.553 | 0.011 | 0.02 | 0.01 | 0.01 |
| 520 | −0.240 | 0.551 | 0.088 | 0.274 | 0.572 | 0.011 | 0.02 | 0.01 | 0.01 |
| 450 | −0.247 | 0.542 | 0.090 | 0.295 | 0.587 | 0.011 | 0.01 | 0.01 | 0.01 |
| 390 | −0.251 | 0.539 | 0.080 | 0.308 | 0.599 | 0.012 | 0.02 | 0.01 | 0.02 |
| 340 | −0.256 | 0.510 | 0.036 | 0.326 | 0.617 | 0.012 | 0.02 | 0.01 | 0.01 |
| 300 | −0.260 | 0.503 | −0.002 | 0.340 | 0.631 | 0.013 | 0.02 | 0.01 | 0.02 |
| 260 | −0.262 | 0.481 | −0.048 | 0.350 | 0.644 | 0.012 | 0.02 | 0.01 | 0.02 |
| 225 | −0.264 | 0.468 | −0.066 | 0.356 | 0.651 | 0.010 | 0.02 | 0.01 | 0.02 |
| 195 | −0.267 | 0.442 | −0.109 | 0.368 | 0.663 | 0.010 | 0.02 | 0.01 | 0.01 |
| 170 | −0.269 | 0.423 | −0.151 | 0.378 | 0.674 | 0.010 | 0.02 | 0.01 | 0.01 |
| 145 | −0.271 | 0.407 | −0.191 | 0.385 | 0.684 | 0.009 | 0.02 | 0.01 | 0.01 |
| 125 | −0.272 | 0.390 | −0.225 | 0.392 | 0.693 | 0.008 | 0.02 | 0.01 | 0.01 |
| 105 | −0.274 | 0.372 | −0.256 | 0.399 | 0.701 | 0.008 | 0.02 | 0.01 | 0.01 |
| 90 | −0.275 | 0.356 | −0.296 | 0.405 | 0.711 | 0.007 | 0.02 | 0.01 | 0.01 |
| 75 | −0.277 | 0.332 | −0.343 | 0.412 | 0.723 | 0.006 | 0.01 | 0.01 | 0.01 |
| 62 | −0.278 | 0.313 | −0.381 | 0.418 | 0.732 | 0.005 | 0.01 | 0.01 | 0.01 |
| 50 | −0.279 | 0.296 | −0.413 | 0.422 | 0.740 | 0.004 | 0.01 | 0.00 | 0.01 |
| 40 | −0.280 | 0.281 | −0.444 | 0.427 | 0.748 | 0.004 | 0.01 | 0.00 | 0.01 |

The three sizes side by side, as 4×4×2 / 6×4×4 / 6×6×6 cells, with about 2417 / 270 / 74 kept sweeps at each temperature. A larger box whose energy stays above a smaller one's may have fallen out of equilibrium, and its entropy is then too high
| T (K) | Energy (meV/atom) | Heat capacity (k per shared site) | Strongest wave of V/Mn/Sb |
| --- | --- | --- | --- |
| 40000 | 72.19 / 72.40 / 72.46 | 0.00 / 0.00 / 0.00 | 0.10 / 0.04 / 0.02 |
| 16000 | 69.00 / 69.17 / 69.15 | 0.01 / 0.01 / 0.01 | 0.09 / 0.04 / 0.02 |
| 9000 | 64.19 / 64.39 / 64.39 | 0.04 / 0.04 / 0.04 | 0.09 / 0.04 / 0.02 |
| 6000 | 57.60 / 57.70 / 57.86 | 0.12 / 0.11 / 0.10 | 0.09 / 0.03 / 0.02 |
| 4000 | 46.74 / 46.92 / 46.96 | 0.27 / 0.27 / 0.27 | 0.08 / 0.03 / 0.02 |
| 3078 | 37.92 / 38.04 / 38.15 | 0.36 / 0.36 / 0.35 | 0.07 / 0.03 / 0.01 |
| 3000 | 37.04 / 37.15 / 37.18 | 0.37 / 0.37 / 0.34 | 0.07 / 0.03 / 0.01 |
| 2841 | 35.25 / 35.44 / 35.48 | 0.38 / 0.38 / 0.37 | 0.07 / 0.03 / 0.01 |
| 2723 | 33.87 / 33.95 / 34.07 | 0.40 / 0.38 / 0.38 | 0.07 / 0.03 / 0.01 |
| 2604 | 32.36 / 32.64 / 32.67 | 0.39 / 0.40 / 0.39 | 0.07 / 0.03 / 0.01 |
| 2486 | 31.01 / 31.21 / 31.26 | 0.40 / 0.40 / 0.40 | 0.07 / 0.03 / 0.01 |
| 2400 | 29.99 / 30.13 / 30.18 | 0.40 / 0.41 / 0.40 | 0.07 / 0.03 / 0.01 |
| 2249 | 28.20 / 28.29 / 28.35 | 0.41 / 0.40 / 0.42 | 0.06 / 0.03 / 0.01 |
| 2131 | 26.68 / 26.87 / 26.95 | 0.40 / 0.39 / 0.40 | 0.06 / 0.02 / 0.01 |
| 2000 | 25.07 / 25.31 / 25.29 | 0.38 / 0.39 / 0.40 | 0.06 / 0.02 / 0.01 |
| 1894 | 23.94 / 24.02 / 24.02 | 0.40 / 0.39 / 0.37 | 0.06 / 0.02 / 0.01 |
| 1700 | 21.68 / 21.75 / 21.80 | 0.39 / 0.36 / 0.34 | 0.06 / 0.02 / 0.01 |
| 1450 | 18.90 / 19.05 / 19.11 | 0.35 / 0.31 / 0.38 | 0.05 / 0.02 / 0.01 |
| 1200 | 16.52 / 16.67 / 16.65 | 0.32 / 0.33 / 0.30 | 0.05 / 0.02 / 0.01 |
| 1050 | 15.08 / 15.14 / 15.22 | 0.31 / 0.31 / 0.30 | 0.05 / 0.02 / 0.01 |
| 900 | 13.73 / 13.77 / 13.79 | 0.29 / 0.28 / 0.27 | 0.05 / 0.02 / 0.01 |
| 780 | 12.69 / 12.79 / 12.76 | 0.31 / 0.27 / 0.27 | 0.05 / 0.02 / 0.01 |
| 680 | 11.77 / 11.83 / 11.93 | 0.28 / 0.25 / 0.20 | 0.05 / 0.02 / 0.01 |
| 600 | 11.11 / 11.24 / 11.27 | 0.28 / 0.20 / 0.20 | 0.05 / 0.02 / 0.01 |
| 520 | 10.48 / 10.64 / 10.70 | 0.26 / 0.26 / 0.15 | 0.05 / 0.02 / 0.01 |
| 450 | 9.92 / 10.12 / 10.16 | 0.23 / 0.19 / 0.09 | 0.05 / 0.02 / 0.01 |
| 390 | 9.54 / 9.73 / 9.82 | 0.19 / 0.13 / 0.07 | 0.04 / 0.02 / 0.01 |
| 340 | 9.29 / 9.46 / 9.56 | 0.13 / 0.08 / 0.05 | 0.04 / 0.02 / 0.01 |
| 300 | 9.17 / 9.33 / 9.38 | 0.13 / 0.07 / 0.04 | 0.04 / 0.02 / 0.01 |
| 260 | 9.01 / 9.12 / 9.29 | 0.09 / 0.04 / 0.04 | 0.03 / 0.02 / 0.01 |
| 225 | 8.92 / 9.01 / 9.20 | 0.09 / 0.03 / 0.02 | 0.02 / 0.01 / 0.01 |
| 195 | 8.85 / 8.91 / 9.13 | 0.08 / 0.03 / 0.03 | 0.01 / 0.01 / 0.01 |
| 170 | 8.76 / 8.83 / 9.06 | 0.04 / 0.01 / 0.01 | 0.00 / 0.01 / 0.01 |
| 145 | 8.74 / 8.78 / 9.02 | 0.04 / 0.01 / 0.01 | 0.00 / 0.00 / 0.01 |
| 125 | 8.71 / 8.73 / 8.98 | 0.03 / 0.01 / 0.01 | 0.00 / 0.00 / 0.01 |
| 105 | 8.70 / 8.71 / 8.95 | 0.00 / 0.01 / 0.01 | 0.00 / 0.00 / 0.01 |
| 90 | 8.70 / 8.70 / 8.93 | 0.00 / 0.00 / 0.01 | 0.00 / 0.00 / 0.01 |
| 75 | 8.70 / 8.70 / 8.89 | 0.00 / 0.00 / 0.04 | 0.00 / 0.00 / 0.01 |
| 62 | 8.70 / 8.70 / 8.86 | 0.00 / 0.00 / 0.02 | 0.00 / 0.00 / 0.01 |
| 50 | 8.70 / 8.70 / 8.84 | 0.00 / 0.00 / 0.03 | 0.00 / 0.00 / 0.00 |
| 40 | 8.70 / 8.70 / 8.82 | 0.00 / 0.00 / 0.08 | 0.00 / 0.00 / 0.00 |

Further known sources of error: the choice of spin order or orbital filling.
